# A shear to the peak of the stress for F2-1: FeCuNiO3

Its self-consistent runs, the preliminary ones and those for corrections included. Energies and band edges depend on the program, functional, cutoff and k-points. A gap that is reported also takes in k-points off these meshes
| Program | Functional | Cutoff (eV) | Cell | Å³/atom | k-points | Energy (eV) | Band edges on its mesh (eV) | Pressure (GPa) | Largest force (eV/Å) |
| --- | --- | --- | --- | --- | --- | --- | --- | --- | --- |
| Our DFT code | r2scan+rvv10 (spin) | 500 | Cu4Ni4Fe4O12 | 10.490 | 25 | −74655.36569 | 11.8761 12.6371 | −2.040 | 0.4545 |
| Our DFT code | r2scan+rvv10 (spin) | 500 | Cu4Ni4Fe4O12 | 10.387 | 38 | −74655.44477 | 11.9982 12.8350 | −0.011 | 0.0039 |
| Our DFT code | r2scan+rvv10 (spin) | 500 | Cu4Ni4Fe4O12 | 10.387 | 100 | −74655.44486 | 11.9982 12.8331 | −0.011 | 0.0039 |
| Our DFT code | r2scan+rvv10 (spin) | 500 | Cu4Ni4Fe4O12 | 10.387 | 85 | −74655.44489 | 11.9982 12.8312 | −0.011 | 0.0039 |
| Our DFT code | r2scan+rvv10 (spin) | 500 | Cu4Ni4Fe4O12 | 10.387 | 74 | −74655.44117 | 11.9967 12.8285 | −0.027 | 0.0014 |
| Our DFT code | r2scan+rvv10 (spin) | 500 | Cu4Ni4Fe4O12 | 10.490 | 74 | −74655.42320 | 11.8145 12.6535 | −1.625 | 0.0016 |
| Our DFT code | r2scan+rvv10 (spin) | 500 | Cu4Ni4Fe4O12 | 10.490 | 74 | −74655.42279 | 11.8001 12.6416 | −1.631 | 0.0019 |
| Our DFT code | r2scan+rvv10 (spin) | 500 | Cu4Ni4Fe4O12 | 10.490 | 74 | −74655.40989 | 11.8073 12.6361 | −2.229 | 0.0015 |
| Our DFT code | r2scan+rvv10 (spin) | 500 | Cu4Ni4Fe4O12 | 10.387 | 74 | −74655.43661 | 12.0128 12.8260 | −0.025 | 0.0020 |
| Our DFT code | r2scan+rvv10 (spin) | 500 | Cu4Ni4Fe4O12 | 10.387 | 74 | −74655.43889 | 11.9969 12.8272 | −0.062 | 0.0020 |
| Our DFT code | r2scan+rvv10 (spin) | 500 | Cu4Ni4Fe4O12 | 10.385 | 74 | −74655.44117 | 11.9990 12.8308 | 0.001 | 0.0017 |
| Our DFT code | r2scan+rvv10 (spin) | 500 | Cu4Ni4Fe4O12 | 10.382 | 74 | −74655.38520 | 11.9965 12.8290 | −0.188 | 0.0020 |
| Our DFT code | r2scan+rvv10 (spin) | 500 | Cu4Ni4Fe4O12 | 10.373 | 74 | −74655.38559 | 12.0115 12.8461 | 0.020 | 0.0011 |
| Our DFT code | r2scan+rvv10 (spin) | 500 | Cu4Ni4Fe4O12 | 10.375 | 74 | −74655.38562 | 12.0090 12.8432 | −0.007 | 0.0010 |
| Our DFT code | r2scan+rvv10 (spin) | 500 | Cu4Ni4Fe4O12 | 10.360 | 74 | −74655.20606 | 12.0141 12.8578 | −0.506 | 0.0006 |
| Our DFT code | r2scan+rvv10 (spin) | 500 | Cu4Ni4Fe4O12 | 10.338 | 74 | −74655.20759 | 12.0525 12.8993 | −0.061 | 0.0016 |
| Our DFT code | r2scan+rvv10 (spin) | 500 | Cu4Ni4Fe4O12 | 10.335 | 74 | −74655.20763 | 12.0586 12.9054 | −0.002 | 0.0010 |
| Our DFT code | r2scan+rvv10 (spin) | 500 | Cu4Ni4Fe4O12 | 10.296 | 74 | −74654.90721 | 12.1035 12.9627 | −0.488 | 0.0098 |
| Our DFT code | r2scan+rvv10 (spin) | 500 | Cu4Ni4Fe4O12 | 10.271 | 74 | −74654.90851 | 12.1467 13.0102 | −0.033 | 0.0046 |
| Our DFT code | r2scan+rvv10 (spin) | 500 | Cu4Ni4Fe4O12 | 10.270 | 74 | −74654.90861 | 12.1501 13.0132 | 0.011 | 0.0058 |
| Our DFT code | r2scan+rvv10 (spin) | 500 | Cu4Ni4Fe4O12 | 10.204 | 74 | −74654.48420 | 12.2609 13.1200 | −0.392 | 0.0031 |
| Our DFT code | r2scan+rvv10 (spin) | 500 | Cu4Ni4Fe4O12 | 10.183 | 74 | −74654.48400 | 12.2998 13.1610 | −0.026 | 0.0063 |
| Our DFT code | r2scan+rvv10 (spin) | 500 | Cu4Ni4Fe4O12 | 10.182 | 74 | −74654.48416 | 12.3022 13.1637 | 0.013 | 0.0086 |
| Our DFT code | r2scan+rvv10 (spin) | 500 | Cu4Ni4Fe4O12 | 10.093 | 74 | −74653.92802 | 12.4558 13.3201 | −0.281 | 0.0095 |
| Our DFT code | r2scan+rvv10 (spin) | 500 | Cu4Ni4Fe4O12 | 10.078 | 74 | −74653.92568 | 12.4836 13.3494 | −0.035 | 0.0042 |
| Our DFT code | r2scan+rvv10 (spin) | 500 | Cu4Ni4Fe4O12 | 9.975 | 74 | −74653.23156 | 12.7139 13.5344 | −0.134 | 0.0101 |
| Our DFT code | r2scan+rvv10 (spin) | 500 | Cu4Ni4Fe4O12 | 9.965 | 74 | −74653.22546 | 12.7385 13.5590 | 0.045 | 0.0075 |
| Our DFT code | r2scan+rvv10 (spin) | 500 | Cu4Ni4Fe4O12 | 9.966 | 74 | −74653.22656 | 12.7363 13.5579 | 0.061 | 0.0054 |
| Our DFT code | r2scan+rvv10 (spin) | 500 | Cu4Ni4Fe4O12 | 9.976 | 74 | −74653.22884 | 12.7117 13.5386 | 0.027 | 0.0107 |
| Our DFT code | r2scan+rvv10 (spin) | 500 | Cu4Ni4Fe4O12 | 9.973 | 74 | −74653.22850 | 12.7169 13.5413 | 0.062 | 0.0074 |
| Our DFT code | r2scan+rvv10 (spin) | 500 | Cu4Ni4Fe4O12 | 9.869 | 74 | −74652.43048 | 13.0011 13.7342 | 0.463 | 0.0103 |
| Our DFT code | r2scan+rvv10 (spin) | 500 | Cu4Ni4Fe4O12 | 9.899 | 74 | −74652.43438 | 12.9341 13.6852 | 0.508 | 0.0038 |
| Our DFT code | r2scan+rvv10 (spin) | 500 | Cu4Ni4Fe4O12 | 9.998 | 74 | −74652.44414 | 12.7245 13.5278 | −0.029 | 0.0067 |
| Our DFT code | r2scan+rvv10 (spin) | 500 | Cu4Ni4Fe4O12 | 9.970 | 74 | −74652.46041 | 12.7763 13.5670 | 0.285 | 0.0137 |
| Our DFT code | r2scan+rvv10 (spin) | 500 | Cu4Ni4Fe4O12 | 9.985 | 74 | −74652.47663 | 12.7440 13.5398 | 0.054 | 0.0074 |
| Our DFT code | r2scan+rvv10 (spin) | 500 | Cu4Ni4Fe4O12 | 9.991 | 74 | −74652.48089 | 12.7297 13.5297 | 0.014 | 0.0044 |
| Our DFT code | r2scan+rvv10 (spin) | 500 | Cu4Ni4Fe4O12 | 10.007 | 74 | −74653.64358 | 12.8400 13.5927 | 2.529 | 0.0064 |
| Our DFT code | r2scan+rvv10 (spin) | 500 | Cu4Ni4Fe4O12 | 10.036 | 74 | −74653.86756 | 12.7318 13.5032 | 1.205 | 0.0059 |
| Our DFT code | r2scan+rvv10 (spin) | 500 | Cu4Ni4Fe4O12 | 10.012 | 74 | −74654.07023 | 12.7332 13.5484 | 1.338 | 0.0043 |
| Our DFT code | r2scan+rvv10 (spin) | 500 | Cu4Ni4Fe4O12 | 10.042 | 74 | −74654.18535 | 12.6492 13.4943 | 0.753 | 0.0034 |
| Our DFT code | r2scan+rvv10 (spin) | 500 | Cu4Ni4Fe4O12 | 10.079 | 74 | −74654.18974 | 12.5831 13.4216 | 0.091 | 0.0129 |
| Our DFT code | r2scan+rvv10 (spin) | 500 | Cu4Ni4Fe4O12 | 10.083 | 74 | −74654.18915 | 12.5755 13.4145 | 0.034 | 0.0081 |
| Our DFT code | r2scan+rvv10 (spin) | 500 | Cu4Ni4Fe4O12 | 9.982 | 74 | −74652.85875 | 12.7120 13.5278 | 0.378 | 0.0051 |
| Our DFT code | r2scan+rvv10 (spin) | 500 | Cu4Ni4Fe4O12 | 10.007 | 74 | −74652.86234 | 12.6598 13.4875 | 0.218 | 0.0096 |
| Our DFT code | r2scan+rvv10 (spin) | 500 | Cu4Ni4Fe4O12 | 10.054 | 74 | −74652.87519 | 12.5581 13.4147 | −0.001 | 0.0071 |
| Our DFT code | r2scan+rvv10 (spin) | 500 | Cu4Ni4Fe4O12 | 10.042 | 74 | −74652.87673 | 12.5856 13.4325 | 0.073 | 0.0091 |
| Our DFT code | r2scan+rvv10 (spin) | 500 | Cu4Ni4Fe4O12 | 10.048 | 74 | −74652.87884 | 12.5755 13.4204 | −0.051 | 0.0076 |
| Our DFT code | r2scan+rvv10 (spin) | 500 | Cu4Ni4Fe4O12 | 9.999 | 74 | −74652.07845 | 12.7623 13.5404 | −0.655 | 0.0060 |
| Our DFT code | r2scan+rvv10 (spin) | 500 | Cu4Ni4Fe4O12 | 9.944 | 74 | −74652.08894 | 12.8763 13.6304 | −0.100 | 0.0122 |
| Our DFT code | r2scan+rvv10 (spin) | 500 | Cu4Ni4Fe4O12 | 9.937 | 74 | −74652.08625 | 12.8943 13.6431 | −0.012 | 0.0096 |
| Our DFT code | r2scan+rvv10 (spin) | 500 | Cu4Ni4Fe4O12 | 9.931 | 74 | −74652.07910 | 12.9082 13.6522 | 0.031 | 0.0085 |
| Our DFT code | r2scan+rvv10 (spin) | 500 | Cu4Ni4Fe4O12 | 10.019 | 74 | −74652.68198 | 12.6520 13.4745 | 0.024 | 0.0099 |
